# A search for the first reaction for S1: Y2Ta2Po

Its self-consistent runs, the preliminary ones and those for corrections included. Energies and band edges depend on the cutoff and k-points, and different programs and functionals share no zero. More runs aren't shown, and the results use them
| Program | Functional | Cutoff (eV) | Cell | Å³/atom | k-points | Energy (eV) | Pressure (GPa) | Largest force (eV/Å) |
| --- | --- | --- | --- | --- | --- | --- | --- | --- |
| VASP | r2scan+rvv10 (spin) | 500 | Ta30 | 18.439 | 5 | −1521.45746 |  | 0.0846 |
| VASP | r2scan+rvv10 | 600 | Ta30 | 18.267 | 7 | −1521.84155 | −0.011 | 0.0128 |
| VASP | r2scan+rvv10 (spin) | 500 | Ta30 | 18.267 | 12 | −1521.55462 |  | 0.0530 |
| VASP | r2scan+rvv10 | 500 | Ta30 | 18.267 | 12 | −1521.55464 |  | 0.0527 |
| VASP | r2scan+rvv10 | 600 | Ta30 | 18.267 | 18 | −1521.74567 | −0.029 | 0.0365 |
| VASP | r2scan+rvv10 | 600 | O1H2 | 650.000 | 1 | −15.06425 | −0.002 | 0.0013 |
| VASP | r2scan+rvv10 | 600 | O1H2 | 650.000 | 1 | −15.06426 | −0.002 | 0.0012 |
| VASP | r2scan+rvv10 (spin) | 500 | H24O12 | 7.553 | 6 | −189.25167 |  | 0.1471 |
| VASP | r2scan+rvv10 | 600 | H24O12 | 7.623 | 6 | −189.36414 | 0.038 | 0.0126 |
| VASP | r2scan+rvv10 | 600 | H24O12 | 7.623 | 16 | −189.36403 | −0.232 | 0.0126 |
| VASP | r2scan+rvv10 (spin) | 500 | H24O12 | 7.799 | 6 | −189.14530 |  | 0.1302 |
| VASP | r2scan+rvv10 | 600 | H24O12 | 7.701 | 6 | −189.29033 | 0.054 | 0.0072 |
| VASP | r2scan+rvv10 | 600 | H24O12 | 7.701 | 18 | −189.29000 | −0.189 | 0.0077 |
| VASP | r2scan+rvv10 (spin) | 500 | H8O4 | 6.227 | 12 | −63.04217 |  | 0.1829 |
| VASP | r2scan+rvv10 | 600 | H8O4 | 6.065 | 12 | −63.09342 | 0.128 | 0.0228 |
| VASP | r2scan+rvv10 | 600 | H8O4 | 6.065 | 40 | −63.09322 | −0.156 | 0.0229 |
| VASP | r2scan+rvv10 (spin) | 500 | Y1H2 | 11.700 | 10 | −29.32114 |  | 0.0000 |
| VASP | r2scan+rvv10 (spin) | 600 | Y1H2 | 11.639 | 16 | −29.36987 | −0.006 | 0.0000 |
| VASP | r2scan+rvv10 (spin) | 600 | Y1H2 | 11.639 | 16 | −29.36987 | −0.013 | 0.0000 |
| VASP | r2scan+rvv10 (spin) | 500 | Y1H2 | 11.639 | 35 | −29.35849 |  | 0.0000 |
| VASP | r2scan+rvv10 | 500 | Y1H2 | 11.639 | 35 | −29.35844 |  | 0.0000 |
| VASP | r2scan+rvv10 | 600 | Y1H2 | 11.639 | 120 | −29.36942 | −0.053 | 0.0000 |
